# Charges and bonding: Np5Ge4F28, polymorph F2

The nominal charges in Np5Ge4F28 are Np +4, Ge +2 and F -1.

Charges and bonding of Np5Ge4F28 in polymorph F2
Structure: F2-1 (P1), 37 atoms, standing for 100% of the weight at 300 K
That share includes any other orderings that were assigned to it
Spins: collinear, with opposed sublattices, the lowest order found in this cell; U − J: Np 5.3 eV, as calculated in VASP for this composition, chosen within the range tried to match HSE06's gap
Method: Bader basins of the density in r²SCAN+U with rVV10, by critic2

Bader charges (e) and basin volumes (Å³), as each element's mean (± is the change with lighter settings, and at least 0.01)
Np: +2.96 ± 0.01, nominal charge +4, volume 15.4, sites from +2.90 to +2.99
Ge: +1.55 ± 0.01, nominal charge +2, volume 19.9, sites from +1.54 to +1.57
F: -0.75 ± 0.01, nominal charge -1, volume 14.9, sites from -0.77 to -0.72
Nominal charges are assumed with the formula, for every polymorph alike, and need not be this structure's oxidation states

Hirshfeld charges (e), as each element's mean
Np +0.86, Ge +0.50, F -0.23

Least density on the line between neighbours (e/Å³), as a mean, with their mean distance and the ELF there
Ge–F: 0.60 at 1.96 Å, ELF 0.23
Np–F: 0.53 at 2.27 Å, ELF 0.15

Range of the smooth density's electrostatic energy at the nuclei, among each element's sites (eV; not core levels: no exchange, correlation or one-centre terms)
Np 0.86, Ge 0.23, F 1.19

Moments of 0.1 μB or more, in spheres (radii Np 0.94 Å; the spin outside is missed, so projected moments can be larger)
Np +2.48, +2.48, -2.48, +2.47, +2.48

Wall time and hardware
r²SCAN+rVV10+U, self-consistent (for the charges; the 2 passes that it took to settle the electrons), in VASP at 600 eV, 37 atoms of F2-1 (P1), 8 k-points, 217 bands: 9513 s on 16 CPU cores (AMD EPYC)
r²SCAN+rVV10+U, ELF of converged orbitals (for the charges), in VASP at 600 eV, 37 atoms of F2-1 (P1), 8 k-points, 220 bands: 16 s on 16 CPU cores (AMD EPYC)
r²SCAN+U, self-consistent (for the charges' error bars), in VASP at 500 eV, 37 atoms of F2-1 (P1), 1 k-point, 220 bands: 411 s on 16 CPU cores (Intel(R) Xeon(R) Processor @ 2.80GHz)
HSE06, self-consistent from converged r²SCAN+U orbitals (for the charges' error bars; the 2 passes that it took to settle the electrons), in VASP at 500 eV, 37 atoms of F2-1 (P1), 1 k-point, 208 bands: 2008 s on 16 CPU cores (Intel(R) Xeon(R) Processor @ 2.80GHz)
Bader basins in critic2, 37 atoms of F2-1 (P1), grid 120×120×128: 8.2 s with 16 CPU threads (AMD EPYC)
Hirshfeld charges in critic2, 37 atoms of F2-1 (P1), grid 120×120×128: 15.2 s with 16 CPU threads (AMD EPYC)
